# Thermal conductivity of the lattice: Ba5VSe4N2, polymorph S4

The nominal charges in Ba5VSe4N2 are Ba +2, V +4, Se -2 and N -3.

Thermal conductivity of the lattice of polymorph S4, from three-phonon and isotope scattering in the learned potential (phono3py, relaxation times, with the terms between branches)
| T (K) | Mean over directions (W/(m K)) | Share from coherence between branches |
| --- | --- | --- |
| 100 | 4.90 | 4% |
| 200 | 2.58 | 12% |
| 300 | 1.85 | 18% |
| 600 | 1.12 | 32% |
| 900 | 0.863 | 41% |

At 300 K, in W/(m K)
| Mean | Error bar | Along a | Along b | Along c | Mean with 30 nm grains |
| --- | --- | --- | --- | --- | --- |
| 1.9 | ±0.5 | 2.14 | 2.10 | 1.31 | 1.26 |

Sources of the error bar of S4, added in quadrature
| Source | Arithmetic | Change (W/(m K)) |
| --- | --- | --- |
| Mesh, carried on to an endless one | (1.853 − 1.546)/(∛(150/32) − 1) | 0.456 |
| Range of the constants | 1.640 − 1.546 | 0.094 |

Diffusivity κ/C and effusivity √(κC) of S4, from the mean conductivity and the harmonic heat capacity
| T (K) | κ (W/(m K)) | C (MJ/(m³ K)) | Diffusivity (mm²/s) | Effusivity (W √s/(m² K)) |
| --- | --- | --- | --- | --- |
| 100 | 4.90 | 0.988 | 4.96 | 2200 |
| 300 | 1.85 | 1.32 | 1.41 | 1560 |
| 600 | 1.12 | 1.39 | 0.805 | 1250 |

The modes of S4 at 300 K, with medians weighted by the heat carried as particles
| Median frequency (THz) | Speed (km/s) | Lifetime (ps) | Mean free path (nm) |
| --- | --- | --- | --- |
| 1.3 | 1.63 | 8.5 | 13 |

Anharmonicity of S4
| T (K) | Width ÷ frequency, capped at 100%, mean by heat capacity | Heat capacity in overdamped modes | Anharmonic share of the rms force |
| --- | --- | --- | --- |
| 100 | 0.5% | 0.0% | 22% |
| 300 | 1.8% | 0.0% | 27% |
| 600 | 3.7% | 0.0% | 36% |

Limits and warnings
The bar is the mean's alone, and covers the mesh and the range of the third-order constants, but those constants weren't tested against DFT for S4. It doesn't cover the harmonic supercell's size, four-phonon scattering, the shift of frequencies with temperature or defects, which may matter more.
Along the cell's longest repeat S4 conducts 1.32 W/(m K) at 300 K on the main mesh, and 0.511 on the coarser one. The main mesh is fine along that line and coarse across it, which can overstate the sound waves that run that way. So that value and the anisotropy aren't converged.
In S4 a coarser mesh changes the value at 300 K by −17%, so it isn't converged to better than that.
The potential has no spins, so magnetic order, its heat capacity and its coupling to the lattice are left out.
For N in S4 43% of the rms force isn't harmonic at 600 K, so that element's motion is rough from there.
No separate long-range electric term is added to the phonons, so the splitting of longitudinal from transverse optical modes is missing at Γ and rough near it.
The values are for a perfect crystal, and assume that the phase survives at each temperature.

Wall time and hardware
The test of anharmonicity, the third-order constants and phono3py's three runs, in the learned potential, for S4 (48 atoms in the cell): 1,777 s on one H100 and 20 CPU cores, both shared with up to five other calculations.


